# Phonons of S3 in DFT: RbMgAuBr4

Calculated with VASP (r²SCAN+rVV10) and phonopy.

## The displacements

| Run | Atom | Displacement (Å) | Energy above the undisplaced cell (meV) | Restoring force over displacement (eV/Å²) | Electronic steps |
| --- | --- | --- | --- | --- | --- |
| 1 | Mg 1 | −0.0112 −0.0165 −0.0001 | 0.78 | 3.994 | 18 |
| 2 | Mg 1 | −0.0114 0.0164 0.0000 | 0.56 | 2.691 | 17 |
| 3 | Mg 1 | 0.0006 0.0055 −0.0192 | 1.16 | 5.741 | 18 |
| 4 | Mg 3 | −0.0112 −0.0165 −0.0001 | 0.75 | 3.483 | 18 |
| 5 | Mg 3 | −0.0114 0.0164 0.0000 | 0.87 | 4.656 | 15 |
| 6 | Mg 3 | 0.0006 0.0055 −0.0192 | 0.96 | 4.897 | 17 |
| 7 | Mg 5 | −0.0112 −0.0165 −0.0001 | 0.93 | 4.418 | 17 |
| 8 | Mg 5 | −0.0114 0.0164 0.0000 | 0.56 | 2.738 | 17 |
| 9 | Mg 5 | 0.0006 0.0055 −0.0192 | 0.97 | 4.962 | 18 |
| 10 | Mg 7 | −0.0112 −0.0165 −0.0001 | 0.69 | 3.487 | 17 |
| 11 | Mg 7 | −0.0114 0.0164 0.0000 | 0.87 | 4.265 | 17 |
| 12 | Mg 7 | 0.0006 0.0055 −0.0192 | 1.14 | 5.491 | 16 |
| 13 | Br 9 | −0.0112 −0.0165 −0.0001 | 0.35 | 2.090 | 19 |
| 14 | Br 9 | −0.0114 0.0164 0.0000 | 0.25 | 1.398 | 15 |
| 15 | Br 9 | 0.0006 0.0055 −0.0192 | 1.02 | 4.913 | 16 |
| 16 | Br 11 | −0.0112 −0.0165 −0.0001 | 0.49 | 1.931 | 17 |
| 17 | Br 11 | −0.0114 0.0164 0.0000 | 1.05 | 6.508 | 17 |
| 18 | Br 11 | 0.0006 0.0055 −0.0192 | 1.20 | 5.354 | 15 |
| 19 | Br 13 | −0.0112 −0.0165 −0.0001 | 0.87 | 4.487 | 16 |
| 20 | Br 13 | −0.0114 0.0164 0.0000 | 0.64 | 1.958 | 16 |
| 21 | Br 13 | 0.0006 0.0055 −0.0192 | 1.36 | 5.887 | 17 |
| 22 | Br 15 | −0.0112 −0.0165 −0.0001 | 0.56 | 3.228 | 15 |
| 23 | Br 15 | −0.0114 0.0164 0.0000 | 1.47 | 6.585 | 16 |
| 24 | Br 15 | 0.0006 0.0055 −0.0192 | 1.03 | 5.974 | 17 |
| 25 | Br 17 | −0.0112 −0.0165 −0.0001 | 0.72 | 4.493 | 18 |
| 26 | Br 17 | −0.0114 0.0164 0.0000 | 1.10 | 6.440 | 18 |
| 27 | Br 17 | 0.0006 0.0055 −0.0192 | 1.17 | 4.908 | 15 |
| 28 | Br 19 | −0.0112 −0.0165 −0.0001 | 1.92 | 8.928 | 17 |
| 29 | Br 19 | −0.0114 0.0164 0.0000 | 0.43 | 1.615 | 17 |
| 30 | Br 19 | 0.0006 0.0055 −0.0192 | 0.48 | 2.414 | 19 |
| 31 | Br 21 | −0.0112 −0.0165 −0.0001 | 1.70 | 8.606 | 18 |
| 32 | Br 21 | −0.0114 0.0164 0.0000 | 0.20 | 1.550 | 18 |
| 33 | Br 21 | 0.0006 0.0055 −0.0192 | 0.66 | 2.614 | 17 |
| 34 | Br 23 | −0.0112 −0.0165 −0.0001 | 0.60 | 2.503 | 15 |
| 35 | Br 23 | −0.0114 0.0164 0.0000 | 1.24 | 6.451 | 16 |
| 36 | Br 23 | 0.0006 0.0055 −0.0192 | 0.64 | 3.604 | 15 |
| 37 | Br 25 | −0.0112 −0.0165 −0.0001 | 0.97 | 4.439 | 18 |
| 38 | Br 25 | −0.0114 0.0164 0.0000 | 0.81 | 4.519 | 17 |
| 39 | Br 25 | 0.0006 0.0055 −0.0192 | 0.51 | 2.200 | 17 |
| 40 | Br 27 | −0.0112 −0.0165 −0.0001 | 1.08 | 5.118 | 17 |
| 41 | Br 27 | −0.0114 0.0164 0.0000 | 0.82 | 4.292 | 18 |
| 42 | Br 27 | 0.0006 0.0055 −0.0192 | 0.42 | 2.355 | 18 |
| 43 | Br 29 | −0.0112 −0.0165 −0.0001 | 0.72 | 4.088 | 18 |
| 44 | Br 29 | −0.0114 0.0164 0.0000 | 0.85 | 3.998 | 16 |
| 45 | Br 29 | 0.0006 0.0055 −0.0192 | 0.38 | 2.288 | 15 |
| 46 | Br 31 | −0.0112 −0.0165 −0.0001 | 1.04 | 4.972 | 18 |
| 47 | Br 31 | −0.0114 0.0164 0.0000 | 0.74 | 4.044 | 18 |
| 48 | Br 31 | 0.0006 0.0055 −0.0192 | 0.44 | 2.227 | 18 |
| 49 | Br 33 | −0.0112 −0.0165 −0.0001 | 0.83 | 4.078 | 16 |
| 50 | Br 33 | −0.0114 0.0164 0.0000 | 0.40 | 1.774 | 15 |
| 51 | Br 33 | 0.0006 0.0055 −0.0192 | 0.65 | 3.526 | 16 |
| 52 | Br 35 | −0.0112 −0.0165 −0.0001 | 0.25 | 1.651 | 18 |
| 53 | Br 35 | −0.0114 0.0164 0.0000 | 0.80 | 4.007 | 16 |
| 54 | Br 35 | 0.0006 0.0055 −0.0192 | 0.94 | 4.778 | 18 |
| 55 | Br 37 | −0.0112 −0.0165 −0.0001 | 0.79 | 4.131 | 16 |
| 56 | Br 37 | −0.0114 0.0164 0.0000 | 0.44 | 2.120 | 18 |
| 57 | Br 37 | 0.0006 0.0055 −0.0192 | 1.12 | 5.164 | 16 |
| 58 | Br 39 | −0.0112 −0.0165 −0.0001 | 0.50 | 1.676 | 15 |
| 59 | Br 39 | −0.0114 0.0164 0.0000 | 0.90 | 4.748 | 16 |
| 60 | Br 39 | 0.0006 0.0055 −0.0192 | 0.94 | 5.006 | 15 |
| 61 | Rb 41 | −0.0112 −0.0165 −0.0001 | 0.35 | 1.812 | 15 |
| 62 | Rb 41 | −0.0114 0.0164 0.0000 | 0.23 | 1.176 | 18 |
| 63 | Rb 41 | 0.0006 0.0055 −0.0192 | 0.32 | 1.531 | 16 |
| 64 | Rb 43 | −0.0112 −0.0165 −0.0001 | 0.34 | 1.447 | 15 |
| 65 | Rb 43 | −0.0114 0.0164 0.0000 | 0.29 | 1.502 | 15 |
| 66 | Rb 43 | 0.0006 0.0055 −0.0192 | 0.24 | 1.702 | 15 |
| 67 | Rb 45 | −0.0112 −0.0165 −0.0001 | 0.30 | 1.286 | 17 |
| 68 | Rb 45 | −0.0114 0.0164 0.0000 | 0.49 | 2.215 | 16 |
| 69 | Rb 45 | 0.0006 0.0055 −0.0192 | 0.26 | 1.482 | 15 |
| 70 | Rb 47 | −0.0112 −0.0165 −0.0001 | 0.28 | 1.572 | 15 |
| 71 | Rb 47 | −0.0114 0.0164 0.0000 | 0.30 | 1.246 | 17 |
| 72 | Rb 47 | 0.0006 0.0055 −0.0192 | 0.39 | 1.524 | 15 |
| 73 | Au 49 | −0.0112 −0.0165 −0.0001 | 0.47 | 3.550 | 18 |
| 74 | Au 49 | −0.0114 0.0164 0.0000 | 2.20 | 10.993 | 16 |
| 75 | Au 49 | 0.0006 0.0055 −0.0192 | 1.11 | 5.762 | 17 |
| 76 | Au 51 | −0.0112 −0.0165 −0.0001 | 2.70 | 14.682 | 17 |
| 77 | Au 51 | −0.0114 0.0164 0.0000 | 0.81 | 3.593 | 17 |
| 78 | Au 51 | 0.0006 0.0055 −0.0192 | 0.92 | 5.154 | 18 |
| 79 | Au 53 | −0.0112 −0.0165 −0.0001 | 1.30 | 5.094 | 17 |
| 80 | Au 53 | −0.0114 0.0164 0.0000 | 1.81 | 8.628 | 16 |
| 81 | Au 53 | 0.0006 0.0055 −0.0192 | 1.05 | 5.909 | 17 |
| 82 | Au 55 | −0.0112 −0.0165 −0.0001 | 0.95 | 4.606 | 15 |
| 83 | Au 55 | −0.0114 0.0164 0.0000 | 0.70 | 3.696 | 15 |
| 84 | Au 55 | 0.0006 0.0055 −0.0192 | 1.14 | 5.980 | 17 |
| 85 | Mg 1 | 0.0112 0.0165 0.0001 | 0.83 | 4.053 | 16 |
| 86 | Mg 1 | 0.0114 −0.0164 −0.0000 | 0.50 | 2.622 | 18 |
| 87 | Mg 1 | −0.0006 −0.0055 0.0192 | 1.17 | 5.899 | 17 |
| 88 | Mg 3 | 0.0112 0.0165 0.0001 | 0.63 | 3.437 | 18 |
| 89 | Mg 3 | 0.0114 −0.0164 −0.0000 | 0.99 | 4.669 | 18 |
| 90 | Mg 3 | −0.0006 −0.0055 0.0192 | 1.01 | 4.941 | 16 |
| 91 | Mg 5 | 0.0112 0.0165 0.0001 | 0.83 | 4.394 | 17 |
| 92 | Mg 5 | 0.0114 −0.0164 −0.0000 | 0.55 | 2.805 | 17 |
| 93 | Mg 5 | −0.0006 −0.0055 0.0192 | 1.03 | 5.074 | 15 |
| 94 | Mg 7 | 0.0112 0.0165 0.0001 | 0.72 | 3.569 | 17 |
| 95 | Mg 7 | 0.0114 −0.0164 −0.0000 | 0.84 | 4.240 | 18 |
| 96 | Mg 7 | −0.0006 −0.0055 0.0192 | 1.05 | 5.475 | 16 |
| 97 | Br 9 | 0.0112 0.0165 0.0001 | 0.48 | 2.044 | 18 |
| 98 | Br 9 | 0.0114 −0.0164 −0.0000 | 0.28 | 1.305 | 17 |
| 99 | Br 9 | −0.0006 −0.0055 0.0192 | 0.90 | 4.650 | 18 |
| 100 | Br 11 | 0.0112 0.0165 0.0001 | 0.30 | 1.996 | 16 |
| 101 | Br 11 | 0.0114 −0.0164 −0.0000 | 1.60 | 6.791 | 16 |
| 102 | Br 11 | −0.0006 −0.0055 0.0192 | 0.93 | 5.337 | 16 |
| 103 | Br 13 | 0.0112 0.0165 0.0001 | 0.92 | 4.457 | 17 |
| 104 | Br 13 | 0.0114 −0.0164 −0.0000 | 0.16 | 2.040 | 17 |
| 105 | Br 13 | −0.0006 −0.0055 0.0192 | 1.01 | 5.923 | 17 |
| 106 | Br 15 | 0.0112 0.0165 0.0001 | 0.72 | 3.198 | 17 |
| 107 | Br 15 | 0.0114 −0.0164 −0.0000 | 1.12 | 6.399 | 18 |
| 108 | Br 15 | −0.0006 −0.0055 0.0192 | 1.34 | 5.952 | 16 |
| 109 | Br 17 | 0.0112 0.0165 0.0001 | 1.07 | 4.426 | 15 |
| 110 | Br 17 | 0.0114 −0.0164 −0.0000 | 1.52 | 6.645 | 17 |
| 111 | Br 17 | −0.0006 −0.0055 0.0192 | 0.79 | 4.914 | 16 |
| 112 | Br 19 | 0.0112 0.0165 0.0001 | 1.51 | 8.241 | 15 |
| 113 | Br 19 | 0.0114 −0.0164 −0.0000 | 0.21 | 1.642 | 15 |
| 114 | Br 19 | −0.0006 −0.0055 0.0192 | 0.48 | 2.397 | 17 |
| 115 | Br 21 | 0.0112 0.0165 0.0001 | 1.87 | 9.221 | 18 |
| 116 | Br 21 | 0.0114 −0.0164 −0.0000 | 0.42 | 1.534 | 18 |
| 117 | Br 21 | −0.0006 −0.0055 0.0192 | 0.40 | 2.666 | 17 |
| 118 | Br 23 | 0.0112 0.0165 0.0001 | 0.42 | 2.566 | 17 |
| 119 | Br 23 | 0.0114 −0.0164 −0.0000 | 1.26 | 6.099 | 18 |
| 120 | Br 23 | −0.0006 −0.0055 0.0192 | 0.78 | 3.579 | 17 |
| 121 | Br 25 | 0.0112 0.0165 0.0001 | 0.77 | 4.252 | 17 |
| 122 | Br 25 | 0.0114 −0.0164 −0.0000 | 1.00 | 4.535 | 18 |
| 123 | Br 25 | −0.0006 −0.0055 0.0192 | 0.38 | 2.195 | 18 |
| 124 | Br 27 | 0.0112 0.0165 0.0001 | 0.96 | 5.048 | 17 |
| 125 | Br 27 | 0.0114 −0.0164 −0.0000 | 0.86 | 4.134 | 18 |
| 126 | Br 27 | −0.0006 −0.0055 0.0192 | 0.52 | 2.327 | 16 |
| 127 | Br 29 | 0.0112 0.0165 0.0001 | 0.96 | 4.269 | 17 |
| 128 | Br 29 | 0.0114 −0.0164 −0.0000 | 0.75 | 4.036 | 17 |
| 129 | Br 29 | −0.0006 −0.0055 0.0192 | 0.52 | 2.233 | 15 |
| 130 | Br 31 | 0.0112 0.0165 0.0001 | 0.97 | 5.005 | 16 |
| 131 | Br 31 | 0.0114 −0.0164 −0.0000 | 0.91 | 4.180 | 17 |
| 132 | Br 31 | −0.0006 −0.0055 0.0192 | 0.44 | 2.297 | 15 |
| 133 | Br 33 | 0.0112 0.0165 0.0001 | 0.82 | 4.174 | 17 |
| 134 | Br 33 | 0.0114 −0.0164 −0.0000 | 0.33 | 1.795 | 18 |
| 135 | Br 33 | −0.0006 −0.0055 0.0192 | 0.79 | 3.667 | 16 |
| 136 | Br 35 | 0.0112 0.0165 0.0001 | 0.41 | 1.645 | 17 |
| 137 | Br 35 | 0.0114 −0.0164 −0.0000 | 0.80 | 4.069 | 15 |
| 138 | Br 35 | −0.0006 −0.0055 0.0192 | 0.91 | 4.499 | 18 |
| 139 | Br 37 | 0.0112 0.0165 0.0001 | 0.83 | 3.995 | 15 |
| 140 | Br 37 | 0.0114 −0.0164 −0.0000 | 0.42 | 2.155 | 16 |
| 141 | Br 37 | −0.0006 −0.0055 0.0192 | 0.93 | 5.044 | 16 |
| 142 | Br 39 | 0.0112 0.0165 0.0001 | 0.18 | 1.711 | 15 |
| 143 | Br 39 | 0.0114 −0.0164 −0.0000 | 0.97 | 4.649 | 17 |
| 144 | Br 39 | −0.0006 −0.0055 0.0192 | 1.07 | 5.111 | 16 |
| 145 | Rb 41 | 0.0112 0.0165 0.0001 | 0.38 | 1.885 | 15 |
| 146 | Rb 41 | 0.0114 −0.0164 −0.0000 | 0.25 | 1.165 | 16 |
| 147 | Rb 41 | −0.0006 −0.0055 0.0192 | 0.28 | 1.540 | 16 |
| 148 | Rb 43 | 0.0112 0.0165 0.0001 | 0.23 | 1.377 | 15 |
| 149 | Rb 43 | 0.0114 −0.0164 −0.0000 | 0.32 | 1.542 | 16 |
| 150 | Rb 43 | −0.0006 −0.0055 0.0192 | 0.40 | 1.563 | 16 |
| 151 | Rb 45 | 0.0112 0.0165 0.0001 | 0.22 | 1.282 | 18 |
| 152 | Rb 45 | 0.0114 −0.0164 −0.0000 | 0.38 | 2.185 | 17 |
| 153 | Rb 45 | −0.0006 −0.0055 0.0192 | 0.31 | 1.342 | 15 |
| 154 | Rb 47 | 0.0112 0.0165 0.0001 | 0.34 | 1.564 | 17 |
| 155 | Rb 47 | 0.0114 −0.0164 −0.0000 | 0.20 | 1.259 | 18 |
| 156 | Rb 47 | −0.0006 −0.0055 0.0192 | 0.28 | 1.621 | 18 |
| 157 | Au 49 | 0.0112 0.0165 0.0001 | 0.97 | 3.592 | 16 |
| 158 | Au 49 | 0.0114 −0.0164 −0.0000 | 2.18 | 10.908 | 17 |
| 159 | Au 49 | −0.0006 −0.0055 0.0192 | 1.21 | 5.751 | 17 |
| 160 | Au 51 | 0.0112 0.0165 0.0001 | 3.19 | 14.707 | 19 |
| 161 | Au 51 | 0.0114 −0.0164 −0.0000 | 0.62 | 3.565 | 17 |
| 162 | Au 51 | −0.0006 −0.0055 0.0192 | 1.15 | 5.150 | 18 |
| 163 | Au 53 | 0.0112 0.0165 0.0001 | 0.77 | 5.189 | 18 |
| 164 | Au 53 | 0.0114 −0.0164 −0.0000 | 1.69 | 8.891 | 17 |
| 165 | Au 53 | −0.0006 −0.0055 0.0192 | 1.29 | 5.881 | 18 |
| 166 | Au 55 | 0.0112 0.0165 0.0001 | 0.91 | 4.720 | 17 |
| 167 | Au 55 | 0.0114 −0.0164 −0.0000 | 0.73 | 3.543 | 15 |
| 168 | Au 55 | −0.0006 −0.0055 0.0192 | 1.26 | 5.992 | 16 |

## The run that the report quotes

```
DAV:  11    -0.104664606953E+04    0.19545E-03   -0.14161E-03  8872   0.107E-01    0.627E-01
DAV:  12    -0.104664608953E+04   -0.20005E-04   -0.28282E-04  7840   0.556E-02    0.241E-01
DAV:  13    -0.104664609458E+04   -0.50487E-05   -0.11624E-04  7728   0.320E-02    0.234E-01
DAV:  14    -0.104664610007E+04   -0.54910E-05   -0.44867E-05  6344   0.325E-02    0.348E-02
DAV:  15    -0.104664610549E+04   -0.54190E-05   -0.26505E-05  5712   0.182E-02    0.194E-01
DAV:  16    -0.104664610337E+04    0.21188E-05   -0.71493E-06  4080   0.147E-02    0.116E-01
DAV:  17    -0.104664610195E+04    0.14175E-05   -0.16659E-06  2984   0.103E-02
   1 F= -.10466461E+04 E0= -.10466461E+04  d E =-.105037E-36
```

```
  FREE ENERGIE OF THE ION-ELECTRON SYSTEM (eV)
  ---------------------------------------------------
  free  energy   TOTEN  =     -1046.64610195 eV

  energy  without entropy=    -1046.64610195  energy(sigma->0) =    -1046.64610195
 POSITION                                       TOTAL-FORCE (eV/Angst)
 -----------------------------------------------------------------------------------
     -7.23967     10.25201    -11.76990         0.000036     -0.001456     -0.000689
     -7.16194      0.43952    -11.80100         0.000067     -0.001261     -0.000257
    -10.96687      3.19534     -0.44514         0.000160      0.003623      0.000269
     -4.21737      3.20048     -0.42880        -0.000637      0.003622     -0.000323
     -4.33942     -1.73935     -0.58329         0.002650      0.001745     -0.001398
    -11.08892     -1.74449     -0.59962         0.002604      0.001798     -0.000922
     -7.29904      5.35219    -11.97855         0.000238     -0.000651      0.002687
     -7.22131     -4.46031    -12.00965         0.000769     -0.000624      0.002299
     -8.01565      9.81789     -9.39276        -0.003907     -0.000918      0.001991
     -7.93792      0.00540     -9.42386        -0.004179     -0.001505      0.001540
     -5.05536     -5.91250     -2.89741        -0.007353      0.012331      0.014023
     -5.13309      3.89999     -2.86631        -0.007247      0.011083      0.010111
     -3.26943     -1.50644     -3.06821         0.010089     -0.007965      0.008115
    -10.01893     -1.51158     -3.08455         0.010424     -0.008458      0.007519
     -6.20577     -5.22962     -9.69845         0.003968     -0.007461     -0.011543
     -6.28350      4.58287     -9.66735         0.004159     -0.008191     -0.010443
     -7.02846      7.90137     -6.17603        -0.015574      0.000945      0.010623
     -6.95073     -1.91112     -6.20714        -0.014507     -0.002606      0.008989
    -10.04307      5.90321     -6.67558        -0.105094     -0.088257      0.022756
     -3.29357      5.90835     -6.65925         0.013153      0.000763      0.000571
     -7.21708      3.06216     -6.08524        -0.006372      0.001719      0.007683
     -7.13935     -6.75033     -6.11634        -0.138945     -0.095335      0.015701
     -3.29503      0.80240     -6.13699         0.004654      0.005302     -0.002393
    -10.04453      0.79726     -6.15332         0.004174      0.001685     -0.003265
     -5.93776     -2.11472    -11.90459        -0.000812      0.005835      0.005514
     -6.01549      7.69777    -11.87349        -0.000515      0.006129      0.005521
     -3.02499     -4.11355     -0.39531         0.001197      0.002455     -0.001445
     -9.77449     -4.11869     -0.41164         0.001120      0.002192     -0.001683
    -12.22962      0.82078     -0.69291        -0.002533     -0.005083     -0.005754
     -5.48012      0.82591     -0.67658        -0.002329     -0.004888     -0.005546
     -1.67689      2.84592    -12.13464        -0.001709      0.003440      0.001796
     -8.42639      2.84078    -12.15098        -0.001945      0.003104      0.001433
     -6.51490     -2.69174     -1.62111         0.001361     -0.001210     -0.003458
     -6.59263      7.12075     -1.59000         0.001769     -0.000843     -0.003442
     -9.46685      6.18925    -10.77042        -0.003591     -0.002498     -0.000668
     -2.71735      6.19439    -10.75409        -0.003620     -0.002621      0.000116
     -4.93735      1.49669    -10.85447        -0.000180     -0.001458      0.004442
    -11.68685      1.49155    -10.87081        -0.000420     -0.001601      0.004584
     -8.80313      2.35288     -1.64582         0.005384      0.006242     -0.001889
     -2.05363      2.35802     -1.62949         0.005720      0.006285     -0.001924
     -4.33349     -1.22140     -8.86485        -0.000843     -0.001800      0.000761
     -4.41122      8.59109     -8.83375        -0.001418     -0.000521     -0.000165
     -8.48712      5.20109     -3.67034         0.001233      0.003177     -0.004419
     -8.40939     -4.61140     -3.70145         0.001149      0.004326     -0.000998
     -0.43852      0.51287     -3.77085         0.004312     -0.002715      0.001171
     -7.18802      0.50773     -3.78718         0.004466     -0.000898     -0.000216
     -9.43307      3.14017     -8.78582         0.001176     -0.000626      0.002972
     -2.68357      3.14531     -8.76948        -0.000442     -0.002422      0.000006
    -10.91916      2.37114     -4.54514        -0.004382     -0.015556      0.000347
     -4.16966      2.37628     -4.52880        -0.011519     -0.006435     -0.006644
     -5.15624     -5.36621     -6.30328         0.223865      0.188509     -0.054132
     -5.22273      4.46282     -6.27210        -0.006721     -0.011276     -0.009336
     -6.78584      6.20691     -7.93461         0.013475      0.005169     -0.003665
     -6.70811     -3.60558     -7.96571         0.021366      0.002719      0.002210
     -4.98121     -1.94730     -4.75175         0.001987      0.000861     -0.005616
     -5.05894      7.86519     -4.72065         0.000071      0.002075     -0.003518
 -----------------------------------------------------------------------------------
    total drift:                                0.003736      0.001805     -0.002196
```

## Frequencies at the wave vectors that the supercell holds, in THz

(0.500, 0.500, 0.000): 0.65 0.68 0.79 0.82 0.94 0.95 1.02 1.06 1.11 1.18 1.22 1.26 1.29 1.35 1.41 1.43 1.47 1.53 1.55 1.63 1.66 1.75 1.80 1.81 1.85 1.90 1.92 1.98 2.02 2.09 2.13 2.17 2.24 2.25 2.29 2.34 2.35 2.42 2.49 2.51 2.55 2.64 2.66 2.70 2.75 2.77 2.82 2.85 2.86 2.91 3.02 3.13 3.16 3.33 3.40 3.47 3.55 3.62 3.68 3.78 4.24 4.27 4.34 4.40 5.06 5.10 5.29 5.54 5.69 5.75 5.94 5.95 6.65 6.84 6.93 7.01 7.06 7.19 7.70 7.75 8.00 8.15 8.58 8.67

Further known sources of error: the phonons' missing dipole–dipole term.
